# A search for the whole electrode reaction for F3-1: KH2Pb2AuO4

Its self-consistent runs, the preliminary ones and those for corrections included. Energies and band edges depend on the cutoff and k-points, and different programs and functionals share no zero
| Program | Functional | Cutoff (eV) | Cell | Å³/atom | k-points | Energy (eV) | Pressure (GPa) | Largest force (eV/Å) |
| --- | --- | --- | --- | --- | --- | --- | --- | --- |
| VASP | r2scan+rvv10 (spin) | 500 | Pb2O2 | 21.230 | 15 | −127.69111 |  | 0.1246 |
| VASP | r2scan+rvv10 | 600 | Pb2O2 | 19.864 | 9 | −127.71698 | 0.048 | 0.0000 |
| VASP | r2scan+rvv10 | 600 | Pb2O2 | 19.864 | 39 | −127.71954 | 0.023 | 0.0108 |
| VASP | r2scan+rvv10 (spin) | 500 | K4Pb4O8 | 17.769 | 14 | −323.57803 |  | 0.0906 |
| VASP | r2scan+rvv10 | 600 | K4Pb4O8 | 17.159 | 7 | −323.61507 | 0.102 | 0.0186 |
| VASP | r2scan+rvv10 | 600 | K4Pb4O8 | 17.159 | 42 | −323.62171 | 0.092 | 0.0214 |
| VASP | r2scan+rvv10 (spin) | 500 | K2H6Pb1O6 | 10.917 | 10 | −146.40908 |  | 0.1508 |
| VASP | r2scan+rvv10 | 600 | K2H6Pb1O6 | 10.611 | 6 | −146.45842 | −0.015 | 0.0266 |
| VASP | r2scan+rvv10 | 600 | K2H6Pb1O6 | 10.611 | 30 | −146.46009 | −0.145 | 0.0261 |
| VASP | r2scan+rvv10 (spin) | 500 | Li3Au1 | 15.498 | 8 | −63.04954 |  | 0.0000 |
| VASP | r2scan+rvv10 | 600 | Li3Au1 | 15.122 | 10 | −63.08870 | 0.014 | 0.0000 |
| VASP | r2scan+rvv10 | 600 | Li3Au1 | 15.122 | 72 | −63.06380 | −0.080 | 0.0000 |
| VASP | r2scan+rvv10 (spin) | 500 | Li1H1 | 8.104 | 20 | −8.42751 |  | 0.0000 |
| VASP | r2scan+rvv10 | 600 | Li1H1 | 8.014 | 16 | −8.43561 | 0.008 | 0.0000 |
| VASP | r2scan+rvv10 | 600 | Li1H1 | 8.014 | 56 | −8.43626 | −0.307 | 0.0000 |
| VASP | r2scan+rvv10 (spin) | 500 | Li2O1 | 7.961 | 16 | −19.90133 |  | 0.0000 |
| VASP | r2scan+rvv10 | 600 | Li2O1 | 7.968 | 10 | −19.90801 | 0.002 | 0.0000 |
| VASP | r2scan+rvv10 | 600 | Li2O1 | 7.968 | 35 | −19.90823 | 0.003 | 0.0000 |
| VASP | r2scan+rvv10 (spin) | 500 | Li30Pb8 | 19.322 | 3 | −579.78256 |  | 0.0607 |
| VASP | r2scan+rvv10 | 600 | Li30Pb8 | 19.120 | 4 | −580.10909 | 0.016 | 0.0137 |
| VASP | r2scan+rvv10 | 600 | Li30Pb8 | 19.120 | 8 | −580.08056 | −0.078 | 0.0127 |
| VASP | r2scan+rvv10 (spin) | 500 | Li30Au8 | 16.214 | 3 | −528.86465 |  | 0.0640 |
| VASP | r2scan+rvv10 | 600 | Li30Au8 | 16.251 | 4 | −529.34569 | −0.006 | 0.0126 |
| VASP | r2scan+rvv10 | 600 | Li30Au8 | 16.251 | 10 | −529.28456 | −0.121 | 0.0287 |
| VASP | r2scan+rvv10 (spin) | 500 | Li16O8 | 7.962 | 12 | −159.20865 |  | 0.0279 |
| VASP | r2scan+rvv10 | 600 | Li16O8 | 7.965 | 8 | −159.26018 | −0.021 | 0.0316 |
| VASP | r2scan+rvv10 | 600 | Li16O8 | 7.965 | 27 | −159.26097 | −0.023 | 0.0314 |
| VASP | r2scan+rvv10 (spin) | 500 | Li7Pb2 | 18.261 | 7 | −142.82864 |  | 0.0860 |
| VASP | r2scan+rvv10 | 600 | Li7Pb2 | 18.223 | 12 | −143.01987 | 0.019 | 0.0055 |
| VASP | r2scan+rvv10 | 600 | Li7Pb2 | 18.223 | 44 | −142.94920 | −0.070 | 0.0196 |
| VASP | r2scan+rvv10 (spin) | 500 | K1 | 78.046 | 8 | −8.09404 |  | 0.0000 |
| VASP | r2scan+rvv10 (spin) | 600 | K1 | 74.975 | 16 | −8.14688 | 0.007 | 0.0000 |
| VASP | r2scan+rvv10 (spin) | 600 | K1 | 75.106 | 16 | −8.14689 | 0.002 | 0.0000 |
| VASP | r2scan+rvv10 | 600 | K1 | 74.975 | 56 | −8.15328 | −0.002 | 0.0000 |
